# Optical properties: Hg3Bi5Cl28, polymorph S81

The nominal charges in Hg3Bi5Cl28 are Hg +1, Bi +5 and Cl -1.

Optical properties of Hg3Bi5Cl28 in polymorph S81
Structure: S81 (P1), 36 atoms
Spins: parallel, as relaxed; U − J: none
Method: independent electrons in r²SCAN+rVV10, shifted by 1.01 eV to HSE06's gap
Left out: excitons, local fields (not in the ±; a field response has them), transitions that need a phonon, spin–orbit coupling in the spectrum, bands over 25 eV up, transitions within an open shell
Not converged: absorption just above the edge, and so its onset and a film's efficiency


VASP, diagonal of the static dielectric tensor before the shift (principal values and birefringence use the whole tensor)
     E(ev)        X           Y           Z
    0.000000    4.792151    4.534679    4.386235

VASP, HSE06's levels at the band edges (eV)
 spin component 2
 k-point     1 :       0.0000    0.0000    0.0000
  band No.  band energies     occupation
    169       0.0402      1.00000
    170       0.0955      1.00000
    171       2.2802      0.00000
    172       3.4193      0.00000

Direct transitions in r²SCAN+rVV10, with oscillator strengths f along x, y, z
lowest: 1.176 eV at Γ in spin 2, (Cl p 99%) → (Cl p 95%), f = 0.0064, 0.0296, 0.0046
lowest with f ≥ 0.05: 1.639 eV at Γ in spin 2, (Cl p 75% and Hg d 17%) → (Cl p 95%), f = 0.1702, 0.1370, 0.1470

First and highest prominent peaks of the mean ε₂ below 12 eV
2.78 eV: 0.80, Cl p → Cl p 79% and Hg d → Cl p 9%
6.52 eV: 7.85, Cl p → Bi p 47% and Cl p → Cl p 27%
9.30 eV: 3.95, Cl p → Cl p 33% and Cl p → Hg p 20%

Gap within each spin, in r²SCAN and in HSE06, both at 500 eV on a 2×2×1 mesh plus the band edges' points, with no rVV10 (eV)
spin 1: 2.50, 3.32
spin 2: 1.18, 2.19

Highest prominent peak of the loss function below 25 eV
23.6 eV: 2.31
the last 2 eV aren't reliable (no local fields, and the bands are running out); highest peak before them, 9.7 eV: 0.58

Colour of daylight after 10 µm (CIELAB)
after the shift: L* 70, a* 61, b* 113
with no shift: L* 0, a* 0, b* 0

Values (± is the change between k-meshes, and at least the last digit)
Gap in r²SCAN+rVV10 (eV): 1.18
Gap in HSE06 (eV): 2.18 ± 0.01
Least direct gap after the shift (eV): 2.18 ± 0.01
Mean electronic permittivity after the shift: 4.08 ± 0.02
Most that the missing bands could add to it, by the sum rule: 0.21
Mean permittivity with no shift: 4.57
Mean index at 1064 nm: 2.040 ± 0.006
Birefringence at 1064 nm without local fields: 0.243 ± 0.003
Energy at which absorption first reaches 1 per µm (eV): 2.55 ± 0.01
Absorption 0.5 eV above the least direct gap (1/µm): 5.0 ± 0.1
Ideal solar efficiency of a 500 nm film (%): 12.3 ± 0.1
Solar limit of a perfect absorber with the same gap (%): 18.9 ± 0.1



Wall time and hardware
r²SCAN+rVV10, self-consistent (for the spectrum), in VASP at 600 eV, 36 atoms of S81 (P1), 8 k-points, 205 bands: 588 s on 60 CPU cores (AMD EPYC)
r²SCAN+rVV10, dielectric function at the held density (for the spectrum), in VASP at 600 eV, 36 atoms of S81 (P1), 4 k-points, 450 bands: 188 s on 60 CPU cores (AMD EPYC)
r²SCAN+rVV10, dielectric function at the held density (for the spectrum), in VASP at 600 eV, 36 atoms of S81 (P1), 10 k-points, 480 bands: 609 s on 60 CPU cores (AMD EPYC)
r²SCAN+rVV10, dipoles at single k-points at the held density (for the spectrum), in VASP at 600 eV, 36 atoms of S81 (P1), 1 k-point, 240 bands: 78 s on 60 CPU cores (AMD EPYC)
r²SCAN, self-consistent (for HSE06's gap), in VASP at 500 eV, 36 atoms of S81 (P1), 4 k-points, 204 bands: 684 s on 16 CPU cores (AMD EPYC)
r²SCAN, continued with the band edges' points (for HSE06's gap), in VASP at 500 eV, 36 atoms of S81 (P1), 4 k-points, 204 bands: 297 s on 16 CPU cores (AMD EPYC)
HSE06, self-consistent from converged r²SCAN orbitals (for HSE06's gap), in VASP at 500 eV, 36 atoms of S81 (P1), 4 k-points, 184 bands: 2848 s on 16 CPU cores (AMD EPYC)
r²SCAN, self-consistent (for the error bar of HSE06's gap), in VASP at 500 eV, 36 atoms of S81 (P1), 2 k-points, 204 bands: 330 s on 16 CPU cores (AMD EPYC)
r²SCAN, continued with the band edges' points (for the error bar of HSE06's gap), in VASP at 500 eV, 36 atoms of S81 (P1), 2 k-points, 204 bands: 165 s on 16 CPU cores (AMD EPYC)
HSE06, self-consistent from converged r²SCAN orbitals (for the error bar of HSE06's gap), in VASP at 500 eV, 36 atoms of S81 (P1), 2 k-points, 184 bands: 611 s on 16 CPU cores (AMD EPYC)

Further known sources of error: the limited number of empty bands.
